# A search for the first decomposition for S12: CaTi2V4O15

Its self-consistent runs, the preliminary ones and those for corrections included. Energies and band edges depend on the cutoff and k-points, and different programs and functionals share no zero
| Program | Functional | Cutoff (eV) | Cell | Å³/atom | k-points | Energy (eV) | Pressure (GPa) | Largest force (eV/Å) |
| --- | --- | --- | --- | --- | --- | --- | --- | --- |
| VASP | r2scan+rvv10 (spin) | 500 | Ti4O8 | 10.222 | 16 | −146.40333 |  | 0.0331 |
| VASP | r2scan+rvv10 | 600 | Ti4O8 | 10.145 | 12 | −146.45188 | 0.024 | 0.0082 |
| VASP | r2scan+rvv10 | 600 | Ti4O8 | 10.145 | 39 | −146.45347 | 0.033 | 0.0082 |
| VASP | r2scan+rvv10 (spin) | 500 | V4O10 | 18.057 | 10 | −154.86700 |  | 1.0012 |
| VASP | r2scan+rvv10 | 600 | V4O10 | 12.313 | 6 | −155.91010 | −0.083 | 0.0280 |
| VASP | r2scan+rvv10 | 600 | V4O10 | 12.325 | 8 | −155.91147 | −0.019 | 0.0068 |
| VASP | r2scan+rvv10 | 600 | V4O10 | 12.325 | 33 | −155.91144 | 0.027 | 0.0085 |
| VASP | r2scan+rvv10 (spin) | 500 | Ca1V2O6 | 14.089 | 15 | −103.47917 |  | 0.5809 |
| VASP | r2scan+rvv10 | 600 | Ca1V2O6 | 13.457 | 12 | −103.55639 | −0.012 | 0.0044 |
| VASP | r2scan+rvv10 | 600 | Ca1V2O6 | 13.457 | 57 | −103.55599 | −0.039 | 0.0030 |
| VASP | r2scan+rvv10 (spin) | 500 | Ca4V4O14 | 13.231 | 14 | −257.90522 |  | 0.5147 |
| VASP | r2scan+rvv10 | 600 | Ca4V4O14 | 12.869 | 10 | −258.07545 | −0.146 | 0.0177 |
| VASP | r2scan+rvv10 | 600 | Ca4V4O14 | 12.869 | 42 | −258.07535 | −0.045 | 0.0197 |
| VASP | r2scan+rvv10 (spin) | 500 | Ti4V8O28 | 15.810 | 4 | −457.86078 |  | 0.3765 |
| VASP | r2scan+rvv10 | 600 | Ti4V8O28 | 15.529 | 4 | −458.15090 | 0.030 | 0.0053 |
| VASP | r2scan+rvv10 | 600 | Ti4V8O28 | 15.529 | 6 | −458.16133 | −0.124 | 0.0051 |
| VASP | r2scan+rvv10 (spin) | 500 | Ti2O4 | 10.403 | 15 | −73.14892 |  | 0.0108 |
| VASP | r2scan+rvv10 | 600 | Ti2O4 | 10.331 | 12 | −73.17050 | 0.100 | 0.0048 |
| VASP | r2scan+rvv10 | 600 | Ti2O4 | 10.331 | 42 | −73.17343 | 0.074 | 0.0068 |
| VASP | r2scan+rvv10 (spin) | 500 | V2O4 | 9.779 | 15 | −70.80992 |  | 0.0001 |
| VASP | r2scan+rvv10 (spin) | 600 | V2O4 | 9.656 | 24 | −70.82915 | 0.282 | 0.0129 |
| VASP | r2scan+rvv10 | 500 | V2O4 | 9.656 | 36 | −70.33132 |  | 0.1466 |
| VASP | r2scan+rvv10 (spin) | 500 | V2O4 | 9.656 | 36 | −70.79242 |  | 0.0370 |
| VASP | r2scan+rvv10 (spin) | 500 | V2O4 | 9.656 | 36 | −70.51815 |  | 0.0458 |
| VASP | r2scan+rvv10 (spin) | 500 | V4O8 | 9.656 | 20 | −141.09201 |  | 0.5440 |
| VASP | r2scan+rvv10 (spin) | 500 | V4O8 | 9.656 | 28 | −141.24445 |  | 0.0790 |
| VASP | r2scan+rvv10 (spin) | 500 | V4O8 | 9.656 | 18 | −141.09711 |  | 0.5009 |
| VASP | r2scan+rvv10 (spin) | 500 | V2O4 | 9.656 | 36 | −70.79461 |  | 0.0437 |
| VASP | r2scan+rvv10 (spin) | 600 | V4O8 | 9.644 | 15 | −141.08275 | 0.145 | 0.0163 |
| VASP | r2scan+rvv10 (spin) | 600 | V2O4 | 9.656 | 90 | −70.82967 | 0.245 | 0.0396 |
| VASP | r2scan+rvv10 (spin) | 600 | V4O8 | 9.644 | 50 | −141.08182 | 0.222 | 0.0177 |
| VASP | r2scan+rvv10 (spin) | 600 | V4O8 | 9.704 | 15 | −141.38358 | 0.291 | 0.0305 |
| VASP | r2scan+rvv10 (spin) | 600 | V4O8 | 9.704 | 30 | −141.38592 | 0.296 | 0.0263 |
| VASP | r2scan+rvv10 (spin) | 500 | V2O4 | 9.792 | 20 | −70.80802 |  | 0.0071 |
| VASP | r2scan+rvv10 (spin) | 600 | V2O4 | 9.671 | 35 | −70.82908 | −0.099 | 0.0090 |
| VASP | r2scan+rvv10 | 500 | V2O4 | 9.671 | 52 | −70.32612 |  | 0.0050 |
| VASP | r2scan+rvv10 (spin) | 500 | V2O4 | 9.671 | 52 | −70.78714 |  | 0.0174 |
| VASP | r2scan+rvv10 (spin) | 500 | V2O4 | 9.671 | 52 | −70.46719 |  | 0.0710 |
| VASP | r2scan+rvv10 (spin) | 500 | V4O8 | 9.671 | 30 | −141.09728 |  | 0.4043 |
| VASP | r2scan+rvv10 (spin) | 500 | V2O4 | 9.671 | 54 | −70.79001 |  | 0.0583 |
| VASP | r2scan+rvv10 (spin) | 500 | V4O8 | 9.671 | 40 | −141.23201 |  | 0.0449 |
| VASP | r2scan+rvv10 (spin) | 500 | V4O8 | 9.671 | 27 | −141.10812 |  | 0.3626 |
| VASP | r2scan+rvv10 (spin) | 500 | V2O4 | 9.671 | 54 | −70.79463 |  | 0.0489 |
| VASP | r2scan+rvv10 (spin) | 600 | V2O4 | 9.671 | 141 | −70.83120 | −0.152 | 0.0787 |
| VASP | r2scan+rvv10 (spin) | 500 | Ca1O8V3 | 13.158 | 13 | −138.58799 |  | 0.5006 |
| VASP | r2scan+rvv10 (spin) | 600 | Ca1O8V3 | 13.004 | 13 | −138.69033 | 0.096 | 0.0380 |
| VASP | r2scan+rvv10 (spin) | 600 | Ca1O8V3 | 13.004 | 47 | −138.69038 | 0.108 | 0.0343 |
| VASP | r2scan+rvv10 | 500 | Ca1O8V3 | 13.004 | 21 | −138.10165 |  | 0.7882 |
| VASP | r2scan+rvv10 (spin) | 500 | Ca1O8V3 | 13.004 | 21 | −138.62402 |  | 0.0384 |
| VASP | r2scan+rvv10 (spin) | 500 | Ca2O16V6 | 13.004 | 13 | −277.24963 |  | 0.0378 |
| VASP | r2scan+rvv10 (spin) | 500 | Ca1O8V3 | 13.004 | 24 | −138.62522 |  | 0.0339 |
| VASP | r2scan+rvv10 | 600 | Ca1O8V3 | 12.968 | 13 | −138.31168 | −0.040 | 0.0099 |
| VASP | r2scan+rvv10 | 600 | Ca1O8V3 | 12.966 | 18 | −138.31277 | 0.002 | 0.0267 |
| VASP | r2scan+rvv10 (spin) | 600 | Ca1O8V3 | 13.004 | 43 | −138.69052 | 0.102 | 0.0339 |
| VASP | r2scan+rvv10 | 600 | Ca1O8V3 | 12.966 | 82 | −138.31375 | 0.035 | 0.0424 |
| VASP | r2scan+rvv10 (spin) | 500 | V2O4 | 9.738 | 25 | −70.80844 |  | 0.0448 |
| VASP | r2scan+rvv10 (spin) | 600 | V2O4 | 9.658 | 46 | −70.82906 | 0.191 | 0.0169 |
| VASP | r2scan+rvv10 | 500 | V2O4 | 9.658 | 70 | −70.33059 |  | 0.1459 |
| VASP | r2scan+rvv10 (spin) | 500 | V2O4 | 9.658 | 70 | −70.79242 |  | 0.0376 |
| VASP | r2scan+rvv10 (spin) | 500 | V2O4 | 9.658 | 70 | −70.51823 |  | 0.0514 |
| VASP | r2scan+rvv10 (spin) | 500 | V4O8 | 9.658 | 40 | −141.09344 |  | 0.5473 |
| VASP | r2scan+rvv10 (spin) | 500 | V4O8 | 9.658 | 35 | −141.24414 |  | 0.0793 |
| VASP | r2scan+rvv10 (spin) | 500 | V4O8 | 9.658 | 35 | −141.10622 |  | 0.3351 |
| VASP | r2scan+rvv10 (spin) | 600 | V4O8 | 9.715 | 26 | −141.38654 | 0.005 | 0.0102 |
| VASP | r2scan+rvv10 (spin) | 600 | V2O4 | 9.658 | 216 | −70.83079 | 0.137 | 0.0512 |
| VASP | r2scan+rvv10 (spin) | 600 | V4O8 | 9.715 | 65 | −141.38603 | −0.020 | 0.0108 |
